# Phonons of TaPO5 in DFT: TaVCu18As3PO24

Calculated with VASP (r²SCAN+rVV10) and phonopy.

## The displacements

| Run | Atom | Displacement (Å) | Energy above the undisplaced cell (meV) | Restoring force over displacement (eV/Å²) | Electronic steps |
| --- | --- | --- | --- | --- | --- |
| 1 | O 1 | −0.0124 −0.0157 0.0000 | 6.86 | 33.598 | 11 |
| 2 | O 1 | −0.0124 0.0157 0.0000 | 1.61 | 6.808 | 11 |
| 3 | O 1 | 0.0000 0.0000 −0.0200 | 2.23 | 10.019 | 11 |
| 4 | O 9 | −0.0124 −0.0157 0.0000 | 2.10 | 9.527 | 11 |
| 5 | O 9 | −0.0124 0.0157 0.0000 | 9.23 | 45.119 | 11 |
| 6 | O 9 | 0.0000 0.0000 −0.0200 | 1.88 | 8.946 | 11 |
| 7 | O 13 | −0.0124 −0.0157 0.0000 | 1.59 | 6.689 | 11 |
| 8 | O 13 | −0.0124 0.0157 0.0000 | 9.74 | 47.303 | 11 |
| 9 | O 13 | 0.0000 0.0000 −0.0200 | 2.45 | 11.207 | 11 |
| 10 | O 25 | −0.0124 −0.0157 0.0000 | 3.03 | 11.140 | 11 |
| 11 | O 25 | −0.0124 0.0157 0.0000 | 1.53 | 8.972 | 11 |
| 12 | O 25 | 0.0000 0.0000 −0.0200 | 11.15 | 53.747 | 11 |
| 13 | O 33 | −0.0124 −0.0157 0.0000 | 5.97 | 27.854 | 11 |
| 14 | O 33 | −0.0124 0.0157 0.0000 | 4.76 | 22.899 | 11 |
| 15 | O 33 | 0.0000 0.0000 −0.0200 | 5.14 | 25.900 | 11 |
| 16 | P 41 | −0.0124 −0.0157 0.0000 | 13.02 | 62.137 | 11 |
| 17 | P 41 | −0.0124 0.0157 0.0000 | 12.89 | 65.086 | 11 |
| 18 | P 41 | 0.0000 0.0000 −0.0200 | 12.11 | 59.986 | 11 |
| 19 | Ta 49 | −0.0124 −0.0157 0.0000 | 7.37 | 35.173 | 11 |
| 20 | Ta 49 | −0.0124 0.0157 0.0000 | 7.10 | 35.215 | 11 |
| 21 | Ta 49 | 0.0000 0.0000 −0.0200 | 7.63 | 35.611 | 11 |
| 22 | O 1 | 0.0124 0.0157 0.0000 | 6.98 | 33.567 | 11 |
| 23 | O 1 | 0.0124 −0.0157 0.0000 | 1.49 | 6.626 | 11 |
| 24 | O 1 | 0.0000 0.0000 0.0200 | 2.19 | 10.028 | 11 |
| 25 | O 9 | 0.0124 0.0157 0.0000 | 2.17 | 9.711 | 11 |
| 26 | O 9 | 0.0124 −0.0157 0.0000 | 8.67 | 42.345 | 11 |
| 27 | O 9 | 0.0000 0.0000 0.0200 | 2.12 | 9.021 | 11 |
| 28 | O 13 | 0.0124 0.0157 0.0000 | 1.52 | 6.828 | 11 |
| 29 | O 13 | 0.0124 −0.0157 0.0000 | 10.31 | 50.947 | 11 |
| 30 | O 13 | 0.0000 0.0000 0.0200 | 2.43 | 11.146 | 11 |
| 31 | O 25 | 0.0124 0.0157 0.0000 | 1.87 | 11.246 | 11 |
| 32 | O 25 | 0.0124 −0.0157 0.0000 | 2.47 | 8.925 | 11 |
| 33 | O 25 | 0.0000 0.0000 0.0200 | 10.04 | 50.236 | 11 |
| 34 | O 33 | 0.0124 0.0157 0.0000 | 5.30 | 26.414 | 11 |
| 35 | O 33 | 0.0124 −0.0157 0.0000 | 5.00 | 23.792 | 11 |
| 36 | O 33 | 0.0000 0.0000 0.0200 | 5.59 | 25.653 | 11 |
| 37 | P 41 | 0.0124 0.0157 0.0000 | 12.69 | 64.344 | 11 |
| 38 | P 41 | 0.0124 −0.0157 0.0000 | 12.74 | 61.049 | 11 |
| 39 | P 41 | 0.0000 0.0000 0.0200 | 13.21 | 64.606 | 11 |
| 40 | Ta 49 | 0.0124 0.0157 0.0000 | 7.24 | 35.858 | 11 |
| 41 | Ta 49 | 0.0124 −0.0157 0.0000 | 7.20 | 34.243 | 11 |
| 42 | Ta 49 | 0.0000 0.0000 0.0200 | 6.97 | 35.329 | 11 |

## The run that the report quotes

```
DAV:   5    -0.865794521776E+03   -0.20133E-03   -0.16554E-02  5952   0.396E-01    0.259E-01
DAV:   6    -0.865794290813E+03    0.23096E-03   -0.39522E-03  5856   0.357E-01    0.163E-01
DAV:   7    -0.865794216296E+03    0.74517E-04   -0.50919E-04  5696   0.118E-01    0.881E-02
DAV:   8    -0.865794203945E+03    0.12351E-04   -0.17901E-04  5592   0.591E-02    0.584E-02
DAV:   9    -0.865794200432E+03    0.35131E-05   -0.13951E-05  4416   0.171E-02    0.124E-02
DAV:  10    -0.865794196605E+03    0.38277E-05   -0.14167E-06  2704   0.924E-03    0.282E-02
DAV:  11    -0.865794196238E+03    0.36646E-06   -0.66512E-06  3472   0.927E-03
   1 F= -.86579420E+03 E0= -.86579420E+03  d E =-.543955E-52
```

```
  FREE ENERGIE OF THE ION-ELECTRON SYSTEM (eV)
  ---------------------------------------------------
  free  energy   TOTEN  =      -865.79419624 eV

  energy  without entropy=     -865.79419624  energy(sigma->0) =     -865.79419624
 POSITION                                       TOTAL-FORCE (eV/Angst)
 -----------------------------------------------------------------------------------
     -5.46441      1.85996     -0.16233         0.007476      0.007509     -0.005352
     -5.46441     -4.77019     -0.16233        -0.023567     -0.027504      0.006727
     -8.09739      1.45511    -11.06819         0.009531     -0.013873      0.001078
     -2.83144      1.45511    -11.06819        -0.000926      0.010103     -0.001807
     -2.43450     -1.85996     -5.77758        -0.041345     -0.022306     -0.038172
     -7.70045     -1.85996     -5.77758         0.007611      0.005539      0.000643
     -5.06748     -1.45511     -5.45293         0.039488     -0.029460     -0.037815
     -5.06748      5.17504     -5.45293        -0.005747     -0.000112     -0.000261
     -5.05560     -2.45117     -1.59909        -0.014659      0.000099     -0.026853
     -5.05560      4.17898     -1.59909         0.005050     -0.000548     -0.012204
     -2.42262     -0.86391     -9.63142        -0.053379     -0.018911      0.113639
     -7.68857     -0.86391     -9.63142        -0.008198     -0.004672      0.016113
     -4.88714     -0.47058     -9.95398         0.108162     -0.104297      0.148502
    -10.15309     -0.47058     -9.95398         0.004746     -0.001654      0.006388
     -7.52012      3.78566     -1.27654         0.019491      0.004196     -0.021216
     -7.52012     -2.84449     -1.27654        -0.003638     -0.002288     -0.005601
     -8.10927      2.45117     -7.21435        -0.034522      0.034553      0.001717
     -2.84332      2.45117     -7.21435         0.001762      0.002646     -0.000798
     -5.47629      0.86391     -4.01617        -0.006579     -0.010060     -0.003340
     -5.47629     -5.76624     -4.01617        -0.008110     -0.006156     -0.005845
     -8.27772      0.47058     -4.33872         0.004674     -0.004213     -0.010167
     -3.01177      0.47058     -4.33872         0.004819     -0.009567     -0.008829
     -5.64475      2.84449     -6.89180        -0.006123      0.003266      0.004432
     -5.64475     -3.78566     -6.89180         0.032377      0.034241      0.003332
     -9.08980      1.78782     -2.40480         0.002805      0.018933     -0.024490
     -3.82385      1.78782     -2.40480         0.004016      0.026848     -0.003537
     -6.45682      1.52726     -8.82571        -0.004180     -0.014425      0.023700
     -6.45682     -5.10289     -8.82571         0.006397     -0.016774      0.017091
     -4.07507     -1.78782     -8.02006        -0.112669     -0.126696      0.620112
     -4.07507      4.84233     -8.02006        -0.006160     -0.041038      0.036307
     -1.44209     -1.52726     -3.21046        -0.005646      0.045444     -0.049837
     -6.70804     -1.52726     -3.21046        -0.006533      0.044252     -0.050476
     -3.97496     -3.88535     -4.68483         0.006386      0.038392     -0.048083
     -3.97496      2.74480     -4.68483         0.007172      0.011377     -0.018580
     -6.60793      0.57028     -6.54568         0.005000     -0.009929      0.014961
     -1.34198      0.57028     -6.54568         0.007769     -0.008067      0.014773
     -3.92396     -2.74480    -10.30009         0.014263      0.211593      0.202133
     -3.92396      3.88535    -10.30009        -0.007384     -0.007612     -0.005533
     -1.29099     -0.57028     -0.93043        -0.003040      0.008829      0.005475
     -6.55693     -0.57028     -0.93043        -0.013171      0.005317     -0.001068
     -3.82037     -1.45171     -9.46980         0.018435      0.061438     -1.304441
     -9.08631     -1.45171     -9.48980         0.009491      0.025304     -0.037842
     -6.45334      4.76679     -1.74072        -0.011461     -0.030810      0.051431
     -6.45334     -1.86336     -1.74072         0.029291     -0.020152      0.051434
     -9.34449      1.45171     -3.87454        -0.001438     -0.025886      0.032988
     -4.07855      1.45171     -3.87454        -0.003946     -0.007694      0.014158
     -6.71152      1.86336     -7.35598         0.026856      0.002790     -0.028981
     -6.71152     -4.76679     -7.35598        -0.024043     -0.004287     -0.028972
     -4.00922     -2.76351     -6.31440         0.007292     -0.105506      0.229830
     -4.00922      3.86664     -6.31440        -0.002290      0.009395      0.006107
     -1.37624     -0.55157     -4.91611         0.025788      0.012768      0.030101
     -6.64219     -0.55157     -4.91611        -0.035704      0.005789      0.023965
     -3.88970     -3.86664     -0.69914         0.002879      0.092469      0.139877
     -3.88970      2.76351     -0.69914        -0.004791     -0.015328      0.030538
     -6.52267      0.55157    -10.53137         0.043162     -0.027949     -0.026445
     -1.25673      0.55157    -10.53137        -0.012939     -0.005317     -0.041003
 -----------------------------------------------------------------------------------
    total drift:                               -0.000306     -0.000002      0.000440
```

## Frequencies at the wave vectors that the supercell holds, in THz

(0.500, 0.500, 0.000): 1.52 1.52 2.09 2.09 2.23 2.23 2.73 2.73 3.76 3.76 4.30 4.30 5.10 5.10 5.53 5.53 6.22 6.22 6.31 6.31 6.50 6.50 6.68 6.68 7.05 7.05 7.42 7.42 7.85 7.85 8.06 8.06 8.84 8.84 9.09 9.09 9.85 9.85 9.88 9.88 10.74 10.74 11.17 11.17 12.16 12.16 12.17 12.17 12.67 12.67 12.70 12.70 17.48 17.48 17.52 17.52 17.92 17.92 18.05 18.05 18.50 18.50 18.63 18.63 23.58 23.58 23.74 23.74 30.38 30.38 30.85 30.85 31.14 31.14 31.23 31.23 33.02 33.02 33.13 33.13 36.34 36.34 36.45 36.45

Further known sources of error: the form of the fit or interpolation; the phonons' missing dipole–dipole term.
